# A comparison of methods: Co3Mo5F26

The nominal charges in Co3Mo5F26 are Co +2, Mo +4 and F -1.

VASP's OUTCAR for polymorph F1, relaxed in r2SCAN+D3(BJ)
  FREE ENERGIE OF THE ION-ELECTRON SYSTEM (eV)
  ---------------------------------------------------
  free  energy   TOTEN  =      -346.74180615 eV
  energy  without entropy=     -346.74171892  energy(sigma->0) =     -346.74176253
 Edisp (eV)   -1.97130
  in kB      -6.46295    -6.29485    -5.89210     0.15975     0.07158     0.28320
  external pressure =       -6.22 kB  Pullay stress =        0.00 kB
 VOLUME and BASIS-vectors are now :
 -----------------------------------------------------------------------------
  energy-cutoff  :      600.00
  volume of cell :      444.87
      direct lattice vectors                 reciprocal lattice vectors
     5.101320367  0.007877789 -0.009119458     0.196039289  0.005894388  0.011585310
    -0.222831637  7.472146865 -0.031071715    -0.000138224  0.133985995  0.038421950
    -0.589808173 -3.351576432 11.685580118     0.000152622  0.000360866  0.085686759
  length of vectors
     5.101334601  7.475533303 12.171019717     0.196469758  0.139386198  0.085687655

VASP's OUTCAR for polymorph F1, relaxed in r2SCAN+D4
  FREE ENERGIE OF THE ION-ELECTRON SYSTEM (eV)
  ---------------------------------------------------
  free  energy   TOTEN  =      -346.45010384 eV
  energy  without entropy=     -346.45002574  energy(sigma->0) =     -346.45006479
  Edisp (eV):   -1.66336
  in kB      -7.59851    -7.47005    -7.20078     0.29654     0.02212     0.28691
  external pressure =       -7.42 kB  Pullay stress =        0.00 kB
 VOLUME and BASIS-vectors are now :
 -----------------------------------------------------------------------------
  energy-cutoff  :      600.00
  volume of cell :      448.94
      direct lattice vectors                 reciprocal lattice vectors
     5.124890929  0.000000000  0.000000000     0.195126104  0.005468259  0.012262614
    -0.210121379  7.497846438  0.000000000     0.000000000  0.133371630  0.039364016
    -0.637592358 -3.448248321 11.683221072     0.000000000  0.000000000  0.085592834
  length of vectors
     5.124890929  7.500790106 12.198139002     0.195587500  0.139059402  0.085592834

VASP's OUTCAR for polymorph F1, relaxed in r2SCAN+rVV10
  FREE ENERGIE OF THE ION-ELECTRON SYSTEM (eV)
  ---------------------------------------------------
  free  energy   TOTEN  =      -334.87419805 eV
  energy  without entropy=     -334.87406773  energy(sigma->0) =     -334.87413289
  in kB      -7.64493    -7.83232    -7.86689    -0.00546    -0.13927    -0.22401
  external pressure =       -7.78 kB  Pullay stress =        0.00 kB
 VOLUME and BASIS-vectors are now :
 -----------------------------------------------------------------------------
  energy-cutoff  :      600.00
  volume of cell :      435.97
      direct lattice vectors                 reciprocal lattice vectors
     5.041957419 -0.000232387  0.002132441     0.198331255  0.006226976  0.011115741
    -0.232900338  7.418165116 -0.000118739    -0.000009763  0.134804523  0.037774215
    -0.550727521 -3.266225815 11.656010371    -0.000036284  0.000000234  0.085791000
  length of vectors
     5.041957876  7.421820280 12.117512519     0.198740086  0.139996967  0.085791007

VASP's OUTCAR for polymorph F3, relaxed in r2SCAN+D3(BJ)
  FREE ENERGIE OF THE ION-ELECTRON SYSTEM (eV)
  ---------------------------------------------------
  free  energy   TOTEN  =      -346.64853182 eV
  energy  without entropy=     -346.64853182  energy(sigma->0) =     -346.64853182
 Edisp (eV)   -1.86039
  in kB      -8.53682    -7.47238    -8.25549    -0.05587     0.02958    -0.05008
  external pressure =       -8.09 kB  Pullay stress =        0.00 kB
 VOLUME and BASIS-vectors are now :
 -----------------------------------------------------------------------------
  energy-cutoff  :      600.00
  volume of cell :      457.03
      direct lattice vectors                 reciprocal lattice vectors
     7.699474852  0.019161544 -0.000753071     0.129864622  0.008327305  0.065012126
    -0.492889952  7.716019642 -0.003763654    -0.000316202  0.129612023  0.065035638
    -3.603608221 -3.869420617  7.693996426     0.000012556  0.000064217  0.130009643
  length of vectors
     7.699498732  7.731747136  9.335737203     0.145467318  0.145013830  0.130009660

VASP's OUTCAR for polymorph F3, relaxed in r2SCAN+D4
  FREE ENERGIE OF THE ION-ELECTRON SYSTEM (eV)
  ---------------------------------------------------
  free  energy   TOTEN  =      -346.42261361 eV
  energy  without entropy=     -346.42261361  energy(sigma->0) =     -346.42261361
  Edisp (eV):   -1.63069
  in kB      -7.50969    -7.56980    -7.43903     0.02351     0.01835     0.00624
  external pressure =       -7.51 kB  Pullay stress =        0.00 kB
 VOLUME and BASIS-vectors are now :
 -----------------------------------------------------------------------------
  energy-cutoff  :      600.00
  volume of cell :      457.69
      direct lattice vectors                 reciprocal lattice vectors
     7.702941985  0.016943012 -0.001434393     0.129814276  0.008346621  0.065013116
    -0.495342060  7.722747104 -0.002405213    -0.000272716  0.129490355  0.065004353
    -3.604798251 -3.870360576  7.694735130     0.000024114  0.000042032  0.129991427
  length of vectors
     7.702960752  7.738616955  9.337194982     0.145423924  0.144890967  0.129991437

VASP's OUTCAR for polymorph F2, relaxed in r2SCAN+D3(BJ)
  FREE ENERGIE OF THE ION-ELECTRON SYSTEM (eV)
  ---------------------------------------------------
  free  energy   TOTEN  =      -346.63089253 eV
  energy  without entropy=     -346.63089253  energy(sigma->0) =     -346.63089253
 Edisp (eV)   -1.95722
  in kB      -9.18486    -8.99521    -9.18517     0.21340    -0.02748     0.02013
  external pressure =       -9.12 kB  Pullay stress =        0.00 kB
 VOLUME and BASIS-vectors are now :
 -----------------------------------------------------------------------------
  energy-cutoff  :      600.00
  volume of cell :      434.76
      direct lattice vectors                 reciprocal lattice vectors
     7.549399156  0.021716306 -0.003689741     0.132497195 -0.012932978 -0.001801631
     0.733644611  7.516160704 -0.000270494    -0.000383387  0.133084030 -0.001151182
     0.110715164  0.066613950  7.664126703     0.000063775 -0.000001529  0.130477102
  length of vectors
     7.549431292  7.551880973  7.665215808     0.133139079  0.133089561  0.130477118

VASP's OUTCAR for polymorph F2, relaxed in r2SCAN+D4
  FREE ENERGIE OF THE ION-ELECTRON SYSTEM (eV)
  ---------------------------------------------------
  free  energy   TOTEN  =      -346.38647590 eV
  energy  without entropy=     -346.38647590  energy(sigma->0) =     -346.38647590
  Edisp (eV):   -1.70819
  in kB      -9.25937    -9.14257    -9.24318     0.22196    -0.07381     0.03190
  external pressure =       -9.22 kB  Pullay stress =        0.00 kB
 VOLUME and BASIS-vectors are now :
 -----------------------------------------------------------------------------
  energy-cutoff  :      600.00
  volume of cell :      436.11
      direct lattice vectors                 reciprocal lattice vectors
     7.556850567  0.024994347 -0.004617470     0.132372098 -0.012978936 -0.001783108
     0.737611169  7.522933579 -0.000299970    -0.000440503  0.132970013 -0.001150844
     0.109916067  0.066779605  7.673730701     0.000079634 -0.000002612  0.130313593
  length of vectors
     7.556893312  7.559007868  7.674808397     0.133018813  0.132975723  0.130313618

VASP's OUTCAR for polymorph S52, relaxed in r2SCAN+D3(BJ)
  FREE ENERGIE OF THE ION-ELECTRON SYSTEM (eV)
  ---------------------------------------------------
  free  energy   TOTEN  =      -346.64160680 eV
  energy  without entropy=     -346.64160680  energy(sigma->0) =     -346.64160680
 Edisp (eV)   -1.93747
  in kB      -8.51080    -8.66578    -8.66383     0.00000     0.00000    -0.07099
  external pressure =       -8.61 kB  Pullay stress =        0.00 kB
 VOLUME and BASIS-vectors are now :
 -----------------------------------------------------------------------------
  energy-cutoff  :      600.00
  volume of cell :      439.23
      direct lattice vectors                 reciprocal lattice vectors
     4.856699930 -5.866395443 -0.001393836     0.102950859 -0.085231213  0.001026170
     4.856699930  5.866395443 -0.001393836     0.102950859  0.085231213  0.001026170
    -0.076831549 -0.000000000  7.708153805     0.000037232  0.000000000  0.129733122
  length of vectors
     7.615913054  7.615913054  7.708536708     0.133657368  0.133657368  0.129733128

VASP's OUTCAR for polymorph S52, relaxed in r2SCAN+D4
  FREE ENERGIE OF THE ION-ELECTRON SYSTEM (eV)
  ---------------------------------------------------
  free  energy   TOTEN  =      -346.40239974 eV
  energy  without entropy=     -346.40239974  energy(sigma->0) =     -346.40239974
  Edisp (eV):   -1.69194
  in kB      -8.61664    -8.83807    -8.91998     0.00000     0.00000    -0.04648
  external pressure =       -8.79 kB  Pullay stress =        0.00 kB
 VOLUME and BASIS-vectors are now :
 -----------------------------------------------------------------------------
  energy-cutoff  :      600.00
  volume of cell :      440.77
      direct lattice vectors                 reciprocal lattice vectors
     4.864505700 -5.870255434 -0.001529138     0.102785689 -0.085175169  0.001027705
     4.864505700  5.870255434 -0.001529138     0.102785689  0.085175169  0.001027705
    -0.077166424 -0.000000000  7.717779777     0.000040730  0.000000000  0.129571350
  length of vectors
     7.623864958  7.623864958  7.718165543     0.133494433  0.133494433  0.129571356

VASP's OUTCAR for polymorph S52, relaxed in r2SCAN+rVV10
  FREE ENERGIE OF THE ION-ELECTRON SYSTEM (eV)
  ---------------------------------------------------
  free  energy   TOTEN  =      -334.85338857 eV
  energy  without entropy=     -334.85338857  energy(sigma->0) =     -334.85338857
  in kB      -8.80401    -8.57698    -9.18417     0.00000     0.00000     0.29457
  external pressure =       -8.86 kB  Pullay stress =        0.00 kB
 VOLUME and BASIS-vectors are now :
 -----------------------------------------------------------------------------
  energy-cutoff  :      600.00
  volume of cell :      433.28
      direct lattice vectors                 reciprocal lattice vectors
     4.827820511 -5.850511429  0.028564024     0.103568702 -0.085462614 -0.000388804
     4.827820511  5.850511429  0.028564024     0.103568702  0.085462614 -0.000388804
     0.028794501  0.000000000  7.670212147    -0.000771384 -0.000000000  0.130377386
  length of vectors
     7.585324698  7.585324698  7.670266195     0.134277644  0.134277644  0.130379668

VASP's OUTCAR for polymorph S38, relaxed in r2SCAN+D3(BJ)
  FREE ENERGIE OF THE ION-ELECTRON SYSTEM (eV)
  ---------------------------------------------------
  free  energy   TOTEN  =      -346.62106567 eV
  energy  without entropy=     -346.62106567  energy(sigma->0) =     -346.62106567
 Edisp (eV)   -1.93716
  in kB      -8.75166    -8.57332    -7.99853     0.00000     0.00000    -0.74409
  external pressure =       -8.44 kB  Pullay stress =        0.00 kB
 VOLUME and BASIS-vectors are now :
 -----------------------------------------------------------------------------
  energy-cutoff  :      600.00
  volume of cell :      439.20
      direct lattice vectors                 reciprocal lattice vectors
     4.944398568 -5.799596673  0.006437805     0.101122800 -0.086212892  0.001331805
     4.944398568  5.799596673  0.006437805     0.101122800  0.086212892  0.001331805
    -0.100855880 -0.000000000  7.657898473    -0.000170023  0.000000000  0.130581890
  length of vectors
     7.621183649  7.621183649  7.658562589     0.132891900  0.132891900  0.130582000

VASP's OUTCAR for polymorph S38, relaxed in r2SCAN+D4
  FREE ENERGIE OF THE ION-ELECTRON SYSTEM (eV)
  ---------------------------------------------------
  free  energy   TOTEN  =      -346.38492353 eV
  energy  without entropy=     -346.38492353  energy(sigma->0) =     -346.38492353
  Edisp (eV):   -1.69185
  in kB      -8.40753    -8.58301    -8.59891     0.00000     0.00000    -0.28265
  external pressure =       -8.53 kB  Pullay stress =        0.00 kB
 VOLUME and BASIS-vectors are now :
 -----------------------------------------------------------------------------
  energy-cutoff  :      600.00
  volume of cell :      440.55
      direct lattice vectors                 reciprocal lattice vectors
     4.949187716 -5.804416713  0.007199121     0.101024767 -0.086141300  0.001314715
     4.949187716  5.804416713  0.007199121     0.101024767  0.086141300  0.001314715
    -0.099784785  0.000000000  7.667620734    -0.000189704  0.000000000  0.130416084
  length of vectors
     7.627959377  7.627959377  7.668269996     0.132770688  0.132770688  0.130416222

VASP's OUTCAR for polymorph S45, relaxed in r2SCAN+D3(BJ)
  FREE ENERGIE OF THE ION-ELECTRON SYSTEM (eV)
  ---------------------------------------------------
  free  energy   TOTEN  =      -346.69303181 eV
  energy  without entropy=     -346.69303181  energy(sigma->0) =     -346.69303181
 Edisp (eV)   -1.99381
  in kB      -8.28483    -8.27031    -8.41916     0.01968     0.01648     0.01117
  external pressure =       -8.32 kB  Pullay stress =        0.00 kB
 VOLUME and BASIS-vectors are now :
 -----------------------------------------------------------------------------
  energy-cutoff  :      600.00
  volume of cell :      427.06
      direct lattice vectors                 reciprocal lattice vectors
     7.553850584 -0.024547396 -0.006934903     0.132320088 -0.014729128 -0.016188314
     0.837235926  7.524153760 -0.002538518     0.000431053  0.132857095 -0.000747338
     0.923191749  0.039250972  7.510274261     0.000122329  0.000031306  0.133135729
  length of vectors
     7.553893652  7.570591802  7.566904460     0.134117912  0.132859896  0.133135789

VASP's OUTCAR for polymorph S45, relaxed in r2SCAN+D4
  FREE ENERGIE OF THE ION-ELECTRON SYSTEM (eV)
  ---------------------------------------------------
  free  energy   TOTEN  =      -346.45062685 eV
  energy  without entropy=     -346.45062685  energy(sigma->0) =     -346.45062685
  Edisp (eV):   -1.73586
  in kB      -8.86722    -9.53993    -8.59578    -0.04646    -0.65331     0.19139
  external pressure =       -9.00 kB  Pullay stress =        0.00 kB
 VOLUME and BASIS-vectors are now :
 -----------------------------------------------------------------------------
  energy-cutoff  :      600.00
  volume of cell :      428.93
      direct lattice vectors                 reciprocal lattice vectors
     7.562391938 -0.029807929 -0.008276772     0.132158049 -0.014609377 -0.016137170
     0.832982870  7.536425701 -0.001059422     0.000521931  0.132631099 -0.000774821
     0.922881022  0.040308864  7.521595683     0.000145500  0.000002605  0.132932646
  length of vectors
     7.562455213  7.582319825  7.578108986     0.133938762  0.132634389  0.132932726

VASP's OUTCAR for polymorph S45, relaxed in r2SCAN+rVV10
  FREE ENERGIE OF THE ION-ELECTRON SYSTEM (eV)
  ---------------------------------------------------
  free  energy   TOTEN  =      -334.95415360 eV
  energy  without entropy=     -334.95415360  energy(sigma->0) =     -334.95415360
  in kB      -8.30590    -8.37724    -8.62268     0.13749    -0.14694    -0.04243
  external pressure =       -8.44 kB  Pullay stress =        0.00 kB
 VOLUME and BASIS-vectors are now :
 -----------------------------------------------------------------------------
  energy-cutoff  :      600.00
  volume of cell :      420.16
      direct lattice vectors                 reciprocal lattice vectors
     7.523648103  0.017238129  0.087603049     0.133110205 -0.016144511 -0.013652960
     0.909167136  7.470942862  0.029642315    -0.000301578  0.133890383 -0.000445805
     0.771076806  0.026662796  7.486122609    -0.001556469 -0.000341233  0.133742033
  length of vectors
     7.524177844  7.526117910  7.525775844     0.134778987  0.133891465  0.133751525

VASP's OUTCAR for polymorph S73, relaxed in r2SCAN+D4
  FREE ENERGIE OF THE ION-ELECTRON SYSTEM (eV)
  ---------------------------------------------------
  free  energy   TOTEN  =      -346.39383070 eV
  energy  without entropy=     -346.39383070  energy(sigma->0) =     -346.39383070
  Edisp (eV):   -1.72071
  in kB      -8.71224    -9.65894    -8.92211     1.57451    -0.71955    -0.35187
  external pressure =       -9.10 kB  Pullay stress =        0.00 kB
 VOLUME and BASIS-vectors are now :
 -----------------------------------------------------------------------------
  energy-cutoff  :      600.00
  volume of cell :      432.93
      direct lattice vectors                 reciprocal lattice vectors
     7.595338793 -0.024678273 -0.006115904     0.131601980 -0.017471622 -0.001178749
     0.996900439  7.512603682 -0.053702589     0.000419316  0.132941878 -0.015685378
     0.186485292  0.893446684  7.577418457     0.000109191  0.000928082  0.131858951
  length of vectors
     7.595381347  7.578648200  7.632188036     0.132761923  0.133864669  0.131862262

VASP's OUTCAR for polymorph S73, relaxed in r2SCAN+rVV10
  FREE ENERGIE OF THE ION-ELECTRON SYSTEM (eV)
  ---------------------------------------------------
  free  energy   TOTEN  =      -334.89102521 eV
  energy  without entropy=     -334.89102521  energy(sigma->0) =     -334.89102521
  in kB      -9.37038    -8.49411    -8.78009     1.68940    -0.54834    -0.61928
  external pressure =       -8.88 kB  Pullay stress =        0.00 kB
 VOLUME and BASIS-vectors are now :
 -----------------------------------------------------------------------------
  energy-cutoff  :      600.00
  volume of cell :      423.03
      direct lattice vectors                 reciprocal lattice vectors
     7.544705525  0.041912637  0.106675242     0.132849955 -0.017253477 -0.014911180
     0.972381441  7.479898881  0.008487893    -0.000725129  0.133787365 -0.001279548
     0.853254755  0.076484127  7.513506118    -0.001885358  0.000093824  0.133306808
  length of vectors
     7.545576037  7.542843296  7.562186700     0.134792939  0.133795449  0.133320172

VASP's OUTCAR for CoMoF6, relaxed in r2SCAN+D3(BJ)
  FREE ENERGIE OF THE ION-ELECTRON SYSTEM (eV)
  ---------------------------------------------------
  free  energy   TOTEN  =       -80.59300727 eV
  energy  without entropy=      -80.59300727  energy(sigma->0) =      -80.59300727
 Edisp (eV)   -0.49020
  in kB     -10.17414   -10.29141    -9.98822    -0.02212    -0.04494    -0.03295
  external pressure =      -10.15 kB  Pullay stress =        0.00 kB
 VOLUME and BASIS-vectors are now :
 -----------------------------------------------------------------------------
  energy-cutoff  :      600.00
  volume of cell :      103.10
      direct lattice vectors                 reciprocal lattice vectors
     5.058059119  0.104746277  0.049973320     0.200870551 -0.118288956 -0.072534603
     2.614884224  4.423016085  0.028390318    -0.004028691  0.228934569 -0.072092243
     2.591284595  1.523159025  4.692103598    -0.002114999 -0.000125367  0.214332760
  length of vectors
     5.059390395  5.138238687  5.572307012     0.244136282  0.240051158  0.214343232

VASP's OUTCAR for CoMoF6, relaxed in r2SCAN+D4
  FREE ENERGIE OF THE ION-ELECTRON SYSTEM (eV)
  ---------------------------------------------------
  free  energy   TOTEN  =       -80.4911565592 eV
  energy  without entropy=      -80.4911565592  energy(sigma->0) =      -80.49115656
  Edisp (eV):   -0.39777
  in kB      -5.31370   -11.04775   -10.46261     4.97593     0.50878    -3.31132
  external pressure =       -8.94 kB  Pullay stress =        0.00 kB
 VOLUME and BASIS-vectors are now :
 -----------------------------------------------------------------------------
  energy-cutoff  :      600.00
  volume of cell :      103.96
      direct lattice vectors                 reciprocal lattice vectors
     5.035470467 -0.015608240  0.012023842     0.198607646  0.114151928  0.141283896
    -2.526609246  4.407857911 -0.009637070     0.000534522  0.227329725  0.071245622
    -2.493460781 -1.463151144  4.687313390    -0.000508367  0.000174566  0.213125887
  length of vectors
     5.035509012  5.080655324  5.507183014     0.269140853  0.238233139  0.213126565

VASP's OUTCAR for MoF4, relaxed in r2SCAN+D3(BJ)
  FREE ENERGIE OF THE ION-ELECTRON SYSTEM (eV)
  ---------------------------------------------------
  free  energy   TOTEN  =      -422.47739367 eV
  energy  without entropy=     -422.47739367  energy(sigma->0) =     -422.47739367
 Edisp (eV)   -2.51806
  in kB      -4.75276    -3.55320    -4.97159     0.00000    -0.00000    -0.26885
  external pressure =       -4.43 kB  Pullay stress =        0.00 kB
 VOLUME and BASIS-vectors are now :
 -----------------------------------------------------------------------------
  energy-cutoff  :      600.00
  volume of cell :      532.31
      direct lattice vectors                 reciprocal lattice vectors
    -1.621110964  0.000000000  7.458464794    -0.000061065 -0.000000000  0.134062576
     7.293218732 -4.892407858  0.003322033     0.068550049 -0.102199165  0.014899479
     7.293218732  4.892407858  0.003322033     0.068550049  0.102199165  0.014899479
  length of vectors
     7.632607539  8.782181116  8.782181116     0.134062590  0.123958756  0.123958756

VASP's OUTCAR for MoF4, relaxed in r2SCAN+D4
  FREE ENERGIE OF THE ION-ELECTRON SYSTEM (eV)
  ---------------------------------------------------
  free  energy   TOTEN  =      -421.90647312 eV
  energy  without entropy=     -421.90647312  energy(sigma->0) =     -421.90647312
  Edisp (eV):   -1.91482
  in kB      -4.82457    -4.86447    -5.09664     0.00000    -0.00000     0.17558
  external pressure =       -4.93 kB  Pullay stress =        0.00 kB
 VOLUME and BASIS-vectors are now :
 -----------------------------------------------------------------------------
  energy-cutoff  :      600.00
  volume of cell :      540.05
      direct lattice vectors                 reciprocal lattice vectors
    -1.633207595  0.000000000  7.468393195    -0.000009693 -0.000000000  0.133895490
     7.334651086 -4.929372309  0.000530950     0.068168489 -0.101432793  0.014907262
     7.334651086  4.929372309  0.000530950     0.068168489  0.101432793  0.014907262
  length of vectors
     7.644884824  8.837183839  8.837183839     0.133895491  0.123116940  0.123116940

VASP's OUTCAR for MoF3, relaxed in r2SCAN+D3(BJ)
  FREE ENERGIE OF THE ION-ELECTRON SYSTEM (eV)
  ---------------------------------------------------
  free  energy   TOTEN  =       -93.65087332 eV
  energy  without entropy=      -93.65087332  energy(sigma->0) =      -93.65087332
 Edisp (eV)   -0.50289
  in kB      -4.10390    -4.10390    -4.03132     0.00000    -0.00000    -0.00000
  external pressure =       -4.08 kB  Pullay stress =        0.00 kB
 VOLUME and BASIS-vectors are now :
 -----------------------------------------------------------------------------
  energy-cutoff  :      600.00
  volume of cell :      107.98
      direct lattice vectors                 reciprocal lattice vectors
    -5.082184270  0.000000000 -0.000000000    -0.196765789 -0.113602782  0.138101666
     2.541092135 -4.401300684  0.000000000    -0.000000000 -0.227205563  0.069050833
     2.541092135  1.467100228  4.827361512    -0.000000000  0.000000000  0.207152499
  length of vectors
     5.082184270  5.082184270  5.649154936     0.265884257  0.237466598  0.207152499

VASP's OUTCAR for MoF3, relaxed in r2SCAN+D4
  FREE ENERGIE OF THE ION-ELECTRON SYSTEM (eV)
  ---------------------------------------------------
  free  energy   TOTEN  =       -93.59698703 eV
  energy  without entropy=      -93.59698703  energy(sigma->0) =      -93.59698703
  Edisp (eV):   -0.44836
  in kB      -5.31506    -5.31506    -4.90665     0.00000     0.00000    -0.00000
  external pressure =       -5.18 kB  Pullay stress =        0.00 kB
 VOLUME and BASIS-vectors are now :
 -----------------------------------------------------------------------------
  energy-cutoff  :      600.00
  volume of cell :      108.61
      direct lattice vectors                 reciprocal lattice vectors
    -5.097177375  0.000000000 -0.000000000    -0.196187012 -0.113268624  0.138112406
     2.548588687 -4.414285094  0.000000000    -0.000000000 -0.226537249  0.069056203
     2.548588687  1.471428365  4.826986128    -0.000000000 -0.000000000  0.207168609
  length of vectors
     5.097177375  5.097177375  5.653335370     0.265318981  0.236828808  0.207168609

VASP's OUTCAR for MoF3, relaxed in r2SCAN+rVV10
  FREE ENERGIE OF THE ION-ELECTRON SYSTEM (eV)
  ---------------------------------------------------
  free  energy   TOTEN  =       -90.9686915426 eV
  energy  without entropy=      -90.9686915426  energy(sigma->0) =      -90.96869154
  in kB       -5.8936468     -5.8936468     -5.3615932      0.0000000     -0.0000000     -0.0000000
  external PRESSURE =      -5.7162956 kB  Pullay stress =       0.0000000 kB
 VOLUME and BASIS-vectors are now :
 -----------------------------------------------------------------------------
  energy-cutoff  :      600.00
  volume of cell :      106.94
      direct lattice vectors                 reciprocal lattice vectors
    -5.058549206 -0.000000000 -0.000000000    -0.197685138 -0.114133568  0.138147155
     2.529274603 -4.380832119 -0.000000000     0.000000000 -0.228267136  0.069073578
     2.529274603  1.460277373  4.825771955    -0.000000000 -0.000000000  0.207220733
  length of vectors
     5.058549206  5.058549206  5.640719367     0.266815520  0.238489087  0.207220733

VASP's OUTCAR for Mo4F20 gas, relaxed in r2SCAN+D3(BJ)
  FREE ENERGIE OF THE ION-ELECTRON SYSTEM (eV)
  ---------------------------------------------------
  free  energy   TOTEN  =      -233.92662543 eV
  energy  without entropy=     -233.92662543  energy(sigma->0) =     -233.92662543
 Edisp (eV)   -0.34257
  in kB      -0.22816    -0.20054    -0.25130     0.01056    -0.00411     0.00302
  external pressure =       -0.23 kB  Pullay stress =        0.00 kB
 VOLUME and BASIS-vectors are now :
 -----------------------------------------------------------------------------
  energy-cutoff  :      600.00
  volume of cell :     6128.31
      direct lattice vectors                 reciprocal lattice vectors
    16.913700000  0.000000000  0.000000000     0.059123669 -0.000000000 -0.000000000
     0.000000000 18.603280000  0.000000000     0.000000000  0.053753962 -0.000000000
     0.000000000  0.000000000 19.476590000     0.000000000 -0.000000000  0.051343690
  length of vectors
    16.913700000 18.603280000 19.476590000     0.059123669  0.053753962  0.051343690

VASP's OUTCAR for Mo4F20 gas, relaxed in r2SCAN+D4
  FREE ENERGIE OF THE ION-ELECTRON SYSTEM (eV)
  ---------------------------------------------------
  free  energy   TOTEN  =      -233.89043906 eV
  energy  without entropy=     -233.89043906  energy(sigma->0) =     -233.89043906
  Edisp (eV):   -0.30625
  in kB      -0.22761    -0.20012    -0.25017     0.00977    -0.00347     0.00317
  external pressure =       -0.23 kB  Pullay stress =        0.00 kB
 VOLUME and BASIS-vectors are now :
 -----------------------------------------------------------------------------
  energy-cutoff  :      600.00
  volume of cell :     6128.31
      direct lattice vectors                 reciprocal lattice vectors
    16.913700000  0.000000000  0.000000000     0.059123669 -0.000000000 -0.000000000
     0.000000000 18.603280000  0.000000000     0.000000000  0.053753962 -0.000000000
     0.000000000  0.000000000 19.476590000     0.000000000 -0.000000000  0.051343690
  length of vectors
    16.913700000 18.603280000 19.476590000     0.059123669  0.053753962  0.051343690

VASP's OUTCAR for Mo4F20 gas, relaxed in r2SCAN+rVV10
  FREE ENERGIE OF THE ION-ELECTRON SYSTEM (eV)
  ---------------------------------------------------
  free  energy   TOTEN  =      -226.0073494137 eV
  energy  without entropy=     -226.0073494137  energy(sigma->0) =     -226.00734941
  in kB       -0.2215668     -0.1782975     -0.2339224     -0.0021280     -0.0198288      0.0129212
  external PRESSURE =      -0.2112622 kB  Pullay stress =       0.0000000 kB
 VOLUME and BASIS-vectors are now :
 -----------------------------------------------------------------------------
  energy-cutoff  :      600.00
  volume of cell :     6128.31
      direct lattice vectors                 reciprocal lattice vectors
    16.913700000  0.000000000  0.000000000     0.059123669 -0.000000000 -0.000000000
     0.000000000 18.603280000  0.000000000     0.000000000  0.053753962 -0.000000000
     0.000000000  0.000000000 19.476590000     0.000000000 -0.000000000  0.051343690
  length of vectors
    16.913700000 18.603280000 19.476590000     0.059123669  0.053753962  0.051343690

VASP's OUTCAR for MoF5 gas, relaxed in r2SCAN+D3(BJ)
  FREE ENERGIE OF THE ION-ELECTRON SYSTEM (eV)
  ---------------------------------------------------
  free  energy   TOTEN  =       -57.58544496 eV
  energy  without entropy=      -57.58544496  energy(sigma->0) =      -57.58544496
 Edisp (eV)   -0.02776
  in kB      -0.09252    -0.06831    -0.12478     0.00231     0.00234    -0.00329
  external pressure =       -0.10 kB  Pullay stress =        0.00 kB
 VOLUME and BASIS-vectors are now :
 -----------------------------------------------------------------------------
  energy-cutoff  :      600.00
  volume of cell :     2806.04
      direct lattice vectors                 reciprocal lattice vectors
    13.815400000  0.000000000 -0.000000000     0.072382993 -0.000000000 -0.000000000
     0.000000000 13.956480000  0.000000000    -0.000000000  0.071651305 -0.000000000
     0.000000000  0.000000000 14.553040000     0.000000000 -0.000000000  0.068714166
  length of vectors
    13.815400000 13.956480000 14.553040000     0.072382993  0.071651305  0.068714166

VASP's OUTCAR for MoF5 gas, relaxed in r2SCAN+D4
  FREE ENERGIE OF THE ION-ELECTRON SYSTEM (eV)
  ---------------------------------------------------
  free  energy   TOTEN  =       -57.58714448 eV
  energy  without entropy=      -57.58714448  energy(sigma->0) =      -57.58714448
  Edisp (eV):   -0.02949
  in kB      -0.09451    -0.08023    -0.12746     0.00498     0.00376    -0.00422
  external pressure =       -0.10 kB  Pullay stress =        0.00 kB
 VOLUME and BASIS-vectors are now :
 -----------------------------------------------------------------------------
  energy-cutoff  :      600.00
  volume of cell :     2806.04
      direct lattice vectors                 reciprocal lattice vectors
    13.815400000  0.000000000 -0.000000000     0.072382993 -0.000000000 -0.000000000
     0.000000000 13.956480000  0.000000000    -0.000000000  0.071651305 -0.000000000
     0.000000000  0.000000000 14.553040000     0.000000000 -0.000000000  0.068714166
  length of vectors
    13.815400000 13.956480000 14.553040000     0.072382993  0.071651305  0.068714166

VASP's OUTCAR for MoF5 gas, relaxed in r2SCAN+rVV10
  FREE ENERGIE OF THE ION-ELECTRON SYSTEM (eV)
  ---------------------------------------------------
  free  energy   TOTEN  =       -55.5668347831 eV
  energy  without entropy=      -55.5668347831  energy(sigma->0) =      -55.56683478
  in kB       -0.1090167     -0.0659139     -0.1464879     -0.0097951     -0.0030543     -0.0070261
  external PRESSURE =      -0.1071395 kB  Pullay stress =       0.0000000 kB
 VOLUME and BASIS-vectors are now :
 -----------------------------------------------------------------------------
  energy-cutoff  :      600.00
  volume of cell :     2806.04
      direct lattice vectors                 reciprocal lattice vectors
    13.815400000  0.000000000  0.000000000     0.072382993 -0.000000000 -0.000000000
     0.000000000 13.956480000  0.000000000     0.000000000  0.071651305 -0.000000000
     0.000000000  0.000000000 14.553040000     0.000000000 -0.000000000  0.068714166
  length of vectors
    13.815400000 13.956480000 14.553040000     0.072382993  0.071651305  0.068714166

VASP's OUTCAR for CoF2, relaxed in r2SCAN+D3(BJ)
  FREE ENERGIE OF THE ION-ELECTRON SYSTEM (eV)
  ---------------------------------------------------
  free  energy   TOTEN  =       -55.06772734 eV
  energy  without entropy=      -55.06772734  energy(sigma->0) =      -55.06772734
 Edisp (eV)   -0.37185
  in kB     -18.04242   -18.04242   -17.75834     0.00000     0.00000     0.00000
  external pressure =      -17.95 kB  Pullay stress =        0.00 kB
 VOLUME and BASIS-vectors are now :
 -----------------------------------------------------------------------------
  energy-cutoff  :      600.00
  volume of cell :       68.85
      direct lattice vectors                 reciprocal lattice vectors
     0.000000000  0.000000000  3.199415003     0.000000000  0.000000000  0.312557139
     4.638845815  0.000000000  0.000000000     0.215570864  0.000000000  0.000000000
     0.000000000  4.638845815  0.000000000     0.000000000  0.215570864  0.000000000
  length of vectors
     3.199415003  4.638845815  4.638845815     0.312557139  0.215570864  0.215570864

VASP's OUTCAR for CoF2, relaxed in r2SCAN+D4
  FREE ENERGIE OF THE ION-ELECTRON SYSTEM (eV)
  ---------------------------------------------------
  free  energy   TOTEN  =       -55.02943507 eV
  energy  without entropy=      -55.02943507  energy(sigma->0) =      -55.02943507
  Edisp (eV):   -0.33290
  in kB     -17.23601   -17.23601   -17.11498     0.00000     0.00000     0.00000
  external pressure =      -17.20 kB  Pullay stress =        0.00 kB
 VOLUME and BASIS-vectors are now :
 -----------------------------------------------------------------------------
  energy-cutoff  :      600.00
  volume of cell :       68.96
      direct lattice vectors                 reciprocal lattice vectors
     0.000000000  0.000000000  3.201491656     0.000000000  0.000000000  0.312354398
     4.641163869  0.000000000  0.000000000     0.215463196  0.000000000  0.000000000
     0.000000000  4.641163869  0.000000000     0.000000000  0.215463196  0.000000000
  length of vectors
     3.201491656  4.641163869  4.641163869     0.312354398  0.215463196  0.215463196

VASP's OUTCAR for CoF2, relaxed in r2SCAN+rVV10
  FREE ENERGIE OF THE ION-ELECTRON SYSTEM (eV)
  ---------------------------------------------------
  free  energy   TOTEN  =       -52.6571905495 eV
  energy  without entropy=      -52.6571905495  energy(sigma->0) =      -52.65719055
  in kB      -19.0167008    -19.0167008    -19.0212927     -0.0000000      0.0000000      0.0000000
  external PRESSURE =     -19.0182314 kB  Pullay stress =       0.0000000 kB
 VOLUME and BASIS-vectors are now :
 -----------------------------------------------------------------------------
  energy-cutoff  :      600.00
  volume of cell :       68.62
      direct lattice vectors                 reciprocal lattice vectors
     0.000000000  0.000000000  3.202128642     0.000000000  0.000000000  0.312292263
     4.629143076  0.000000000  0.000000000     0.216022703  0.000000000  0.000000000
     0.000000000  4.629143076  0.000000000     0.000000000  0.216022703  0.000000000
  length of vectors
     3.202128642  4.629143076  4.629143076     0.312292263  0.216022703  0.216022703
